# Local structure and the atoms' vibrations: Ca2Sn5I2O6, polymorph S5

The nominal charges in Ca2Sn5I2O6 are Ca +2, Sn +2, I -1 and O -2.

Local structure and the atoms' vibrations of polymorph S5: near contacts, from the learned potential's harmonic phonons
| Pair | Contacts in the primitive cell | Mean length (Å) | Static variance (Å²) | Thermal σ² at 20 K (Å²) | At 300 K | Range of lengths (Å) | Range of σ² at 300 K |
| --- | --- | --- | --- | --- | --- | --- | --- |
| Ca–O | 10 | 2.392 | 0.0026 | 0.0049 | 0.0093 | 2.325 to 2.508 | 0.0070 to 0.0151 |
| Sn–O | 13 | 2.108 | 0.0077 | 0.0029 | 0.0048 | 2.003 to 2.327 | 0.0026 to 0.0140 |
| I–O | 1 | 3.259 | 0.0000 | 0.0059 | 0.0171 | 3.259 to 3.259 | 0.0171 to 0.0171 |
| Ca–I | 4 | 3.391 | 0.0042 | 0.0045 | 0.0218 | 3.297 to 3.453 | 0.0148 to 0.0289 |
| Sn–I | 2 | 3.218 | 0.0010 | 0.0034 | 0.0191 | 3.187 to 3.250 | 0.0164 to 0.0217 |

The atoms' vibrations in S5, where β is the reduced partition function ratio for a nominal isotope one unit heavier than the element's mean mass
| Element | Kinetic energy at 300 K (meV) | Mean force constant (N/m) | 1000 ln β per mass unit at 300 K | At 600 K |
| --- | --- | --- | --- | --- |
| O | 50.39 | 161 | 26.42 | 7.04 |
| Ca | 42.25 | 113 | 3.27 | 0.83 |
| Sn | 40.68 | 188 | 0.62 | 0.16 |
| I | 39.18 | 41 | 0.12 | 0.03 |

Limits and warnings
The motion is harmonic, so the peaks are symmetric. These values have no error bar of their own.
No separate long-range electric term is added to the phonons, so the splitting of longitudinal from transverse optical modes is missing at Γ and rough near it.
A shell ends at the widest gap in its distances that begins within 1.35 times the shortest. For loose contacts a small change of structure can move that end far, so their counts and means can't be compared between polymorphs. The I–O contacts stop at 3.259 Å, and the next is at 3.539 Å.

Wall time and hardware
The phonons, the pair distributions and the neutron spectra together, in the learned potential, for S5 (15 atoms in the cell): 18 s on one H100 and 20 CPU cores, both shared with up to five other calculations.
